# Powder patterns and thermal motion: LiInAgAuI6, polymorph F3

DFT here is VASP in r²SCAN+rVV10.

The nominal charges in LiInAgAuI6 are Li +1, In +3, Ag +1, Au +1 and I -1.

Conventional cell of ordering F3-1 at 300 K, from DFT's static cell and the learned potential's expansion by zero-point and thermal motion together
Polymorph F3 is an ensemble of orderings. Patterns were simulated for ordering F3-1 (P1, 40 atoms) and ordering F3-32 (P1, 40 atoms), which stand for 73% and 25% of its weight at 300 K, each for itself and for any uncalculated orderings that are assigned to it. The drawn pattern is their sum with those weights. Each is a periodic ordering, so disorder within a crystal isn't included. The tables here are for ordering F3-1 alone.
| Space group | a (Å) | b | c | α (°) | β | γ |
| --- | --- | --- | --- | --- | --- | --- |
| P1 | 6.031 | 7.830 | 35.208 | 93.7 | 90.1 | 112.1 |

Its highest X-ray peaks from 2θ = 3.1° to 70°, simulated for a wavelength of 1.5406 Å and lines 0.12° wide, each given by the reflection that adds the most at its top, and how far the learned potential's own cell would shift that
| h k l | d (Å) | 2θ (°) | Peak's height (highest = 100) | Shift in 2θ (°) |
| --- | --- | --- | --- | --- |
| 0 1 2 | 6.528 | 13.55 | 48 | 0.35 |
| −1 1 7 | 3.673 | 24.21 | 100 | 0.16 |
| 1 −2 3 | 3.630 | 24.50 | 82 | 0.20 |
| 0 1 −10 | 3.251 | 27.41 | 46 | 0.43 |
| 2 1 4 | 2.224 | 40.53 | 31 | 0.29 |
| −2 3 4 | 2.206 | 40.87 | 36 | 0.14 |

Mean square displacements in ordering F3-1 at 300 K, in the learned potential (Å²)
| Li | Ag | In | I | Au |
| --- | --- | --- | --- | --- |
| 0.0487 | 0.0498 | 0.0313 | 0.0393 | 0.0409 |

Limits and warnings
Texture, absorption, anomalous scattering and diffuse scattering are left out.
Each ordering is periodic, so lines that come only from its order would be weaker, broader or absent in a disordered sample.
Neutrons are strongly absorbed by natural In, and that absorption is left out.
In ordering F3-1 40% of the rms force at 300 K isn't harmonic, so its values at that temperature and above are rough.
In ordering F3-32 48% of the rms force at 300 K isn't harmonic, so its values at that temperature and above are rough.
For Ag in ordering F3-32 45% of the rms force isn't harmonic at 100 K, so that element's motion is rough from there.
No separate long-range electric term is added to the phonons, so the splitting of longitudinal from transverse optical modes is missing at Γ and rough near it.
